# Ion migration: Fe2CN2O, polymorph S4

The nominal charges in Fe2CN2O are Fe +2, C +4, N -3 and O -2.

Barriers to a vacancy's hops by the climbing-image nudged elastic band, in a learned interatomic potential that is given the cell's charge. It asks whether any ion moves easily enough to conduct. Only single vacancies are followed. Interstitials, the cost of making a vacancy, its trapping by dopants, grain boundaries and electronic conduction are left out, and the nuclei are classical. In the r²SCAN+rVV10 relaxation this structure had no gap, though another spin order or a hybrid functional may open one. In a true metal the charges are only nominal, and a real vacancy would be screened. No run with vacancies was made. No barrier was checked in DFT.

## The cell

The hops below are between the numbered atoms of the cell as the potential relaxed it.

Relaxed again in the learned potential, the cell has 24 atoms, with a = 3.132, b = 5.495 and c = 14.399 Å, α = 98.3°, β = 90.0° and γ = 90.0°. Its volume is 10.219 Å³ per atom, 1.8% more than in r²SCAN+rVV10. This is the smallest cell with its shortest edges, and all directions below refer to it.

| Atom | Element | x | y | z |
| --- | --- | --- | --- | --- |
| 1 | C | 0.0019 | 0.6032 | 0.3306 |
| 2 | C | 0.5019 | 0.8968 | 0.6694 |
| 3 | C | 0.4981 | 0.1032 | 0.3306 |
| 4 | C | 0.9981 | 0.3968 | 0.6694 |
| 5 | N | 0.4997 | 0.9218 | 0.5861 |
| 6 | N | 0.5034 | 0.8793 | 0.7535 |
| 7 | N | 0.0034 | 0.6207 | 0.2465 |
| 8 | N | 0.9997 | 0.5782 | 0.4139 |
| 9 | N | 0.0003 | 0.4218 | 0.5861 |
| 10 | N | 0.9966 | 0.3793 | 0.7535 |
| 11 | N | 0.4966 | 0.1207 | 0.2465 |
| 12 | N | 0.5003 | 0.0782 | 0.4139 |
| 13 | O | 0.9737 | 0.1839 | 0.0819 |
| 14 | O | 0.4737 | 0.3161 | 0.9181 |
| 15 | O | 0.5263 | 0.6839 | 0.0819 |
| 16 | O | 0.0263 | 0.8161 | 0.9181 |
| 17 | Fe | 0.5052 | 0.5890 | 0.8323 |
| 18 | Fe | 0.0000 | 0.5000 | 0.0000 |
| 19 | Fe | 0.5000 | 0.5000 | 0.5000 |
| 20 | Fe | 0.0052 | 0.9110 | 0.1677 |
| 21 | Fe | 0.9948 | 0.0890 | 0.8323 |
| 22 | Fe | 0.5000 | 0.0000 | 0.0000 |
| 23 | Fe | 0.0000 | 0.0000 | 0.5000 |
| 24 | Fe | 0.4948 | 0.4110 | 0.1677 |

For O, 18 distinct hops of 2.88 to 6.32 Å were tried. No band converged in three tries of up to 400 steps, so there is no barrier to give.

With no vacancies put in, the molecular dynamics of the perfect crystal resolved a D for O at 1350 K (only as an upper limit at 1350 K). At 1350 K it was at most 8.8 × 10⁻⁷ cm²/s, with 14 of 48 atoms beyond 2 Å and 0 beyond 6 Å. Of the other atoms 8% went beyond 2 Å.

For Fe, 24 distinct hops of 2.97 to 5.46 Å were tried. No band converged in three tries of up to 400 steps, so there is no barrier to give.

With no vacancies put in, the molecular dynamics of the perfect crystal resolved a D for Fe at 1350 K (only as an upper limit at 1350 K). At 1350 K it was at most 8.8 × 10⁻⁷ cm²/s, with 20 of 96 atoms beyond 2 Å and 0 beyond 6 Å. Of the other atoms 7% went beyond 2 Å.

For N, 24 distinct hops of 2.45 to 5.44 Å were tried. No band converged in three tries of up to 400 steps, so there is no barrier to give.

With no vacancies put in, no diffusion of N through the framework was resolved in 40 ps at up to 1350 K.

In the bands of O the potential warned, for 100% of the configurations, that its answers are less reliable.

In the bands of Fe and N taken together the potential warned, for 100% of the configurations, that its answers are less reliable.

The bands of polymorph S4 start from the undistorted cell, and after molecular dynamics at 300 K the crystal relaxes to a form 3.8 meV per atom below its undistorted cell, in which the barriers may differ.
